# Thermal conductivity of the lattice: KTlV6Ag2Au2O18, polymorph S185

The nominal charges in KTlV6Ag2Au2O18 are K +1, Tl +1, V +5, Ag +1, Au +1 and O -2.

Thermal conductivity of the lattice of polymorph S185, from three-phonon and isotope scattering in the learned potential (phono3py, relaxation times, with the terms between branches)
| T (K) | Mean over directions (W/(m K)) | Share from coherence between branches |
| --- | --- | --- |
| 100 | 0.544 | 45% |
| 200 | 0.716 | 69% |
| 300 | 0.828 | 76% |
| 600 | 0.922 | 86% |
| 900 | 0.932 | 90% |

At 300 K, in W/(m K)
| Mean | Error bar | Along a | Along b | Along c | Mean with 30 nm grains |
| --- | --- | --- | --- | --- | --- |
| 0.83 | ±0.06 | 0.520 | 0.660 | 1.41 | 0.815 |

Sources of the error bar of S185, added in quadrature
| Source | Arithmetic | Change (W/(m K)) |
| --- | --- | --- |
| Mesh, carried on to an endless one | (0.828 − 0.807)/(∛(64/27) − 1) | 0.063 |
| Range of the constants | 0.803 − 0.807 | −0.004 |

Diffusivity κ/C and effusivity √(κC) of S185, from the mean conductivity and the harmonic heat capacity
| T (K) | κ (W/(m K)) | C (MJ/(m³ K)) | Diffusivity (mm²/s) | Effusivity (W √s/(m² K)) |
| --- | --- | --- | --- | --- |
| 100 | 0.544 | 1.21 | 0.449 | 810 |
| 300 | 0.828 | 2.38 | 0.348 | 1400 |
| 600 | 0.922 | 2.86 | 0.322 | 1620 |

The modes of S185 at 300 K, with medians weighted by the heat carried as particles
| Median frequency (THz) | Speed (km/s) | Lifetime (ps) | Mean free path (nm) |
| --- | --- | --- | --- |
| 8.9 | 1.49 | 0.46 | 1.3 |

Anharmonicity of S185
| T (K) | Width ÷ frequency, capped at 100%, mean by heat capacity | Heat capacity in overdamped modes | Anharmonic share of the rms force |
| --- | --- | --- | --- |
| 100 | 2.1% | 0.0% | 18% |
| 300 | 5.4% | 0.0% | 26% |
| 600 | 10.1% | 0.0% | 39% |

Limits and warnings
The bar is the mean's alone, and covers the mesh and the range of the third-order constants, but those constants weren't tested against DFT for S185. It doesn't cover the harmonic supercell's size, four-phonon scattering, the shift of frequencies with temperature or defects, which may matter more.
For Ag in S185 57% of the rms force isn't harmonic at 300 K, so that element's motion is rough from there.
No separate long-range electric term is added to the phonons, so the splitting of longitudinal from transverse optical modes is missing at Γ and rough near it.
The values are for a perfect crystal, and assume that the phase survives at each temperature.

Wall time and hardware
The test of anharmonicity, the third-order constants and phono3py's three runs, in the learned potential, for S185 (60 atoms in the cell): 1,838 s on one H100 and 20 CPU cores, both shared with up to five other calculations.


The Lorentzian lines in the terms between branches overstate the pairs of modes far apart in frequency. A rough test that took the
  modes as damped oscillators puts that at up to 4% of the mean at 300 K. But it grows on heating, so the rise with temperature
  may be false.

The mesh misses the longest sound waves, which its part of the bar doesn't cover. In other structures that left the conductivity
  too low as a rule, most of all when cold.